# A search for the easiest sulfiding for F2-1: Mg3Ga2B4O12

Its self-consistent runs, the preliminary ones and those for corrections included. Energies and band edges depend on the cutoff and k-points, and different programs and functionals share no zero
| Program | Functional | Cutoff (eV) | Cell | Å³/atom | k-points | Energy (eV) | Pressure (GPa) | Largest force (eV/Å) |
| --- | --- | --- | --- | --- | --- | --- | --- | --- |
| VASP | r2scan+rvv10 (spin) | 500 | Ga2B2O6 | 8.589 | 13 | −95.07110 |  | 0.0368 |
| VASP | r2scan+rvv10 | 600 | Ga2B2O6 | 8.534 | 10 | −95.09014 | 0.022 | 0.0010 |
| VASP | r2scan+rvv10 | 600 | Ga2B2O6 | 8.534 | 32 | −95.09104 | 0.049 | 0.0010 |
| VASP | r2scan+rvv10 (spin) | 500 | Mg8B8O20 | 9.500 | 8 | −310.24370 |  | 0.1253 |
| VASP | r2scan+rvv10 | 600 | Mg8B8O20 | 9.356 | 6 | −310.29608 | −0.010 | 0.0275 |
| VASP | r2scan+rvv10 | 600 | Mg8B8O20 | 9.356 | 21 | −310.29709 | 0.003 | 0.0279 |
| VASP | r2scan+rvv10 (spin) | 500 | Mg4Ga4B4O16 | 9.406 | 9 | −255.09398 |  | 0.1736 |
| VASP | r2scan+rvv10 | 600 | Mg4Ga4B4O16 | 9.301 | 8 | −255.14340 | 0.011 | 0.0095 |
| VASP | r2scan+rvv10 | 600 | Mg4Ga4B4O16 | 9.301 | 24 | −255.14543 | 0.010 | 0.0096 |
| VASP | r2scan+rvv10 | 600 | S1H2 | 650.000 | 1 | −14.82476 | −0.001 | 0.0001 |
| VASP | r2scan+rvv10 | 600 | S1H2 | 650.000 | 1 | −14.82476 | −0.001 | 0.0002 |
| VASP | r2scan+rvv10 | 600 | O1H2 | 650.000 | 1 | −15.06426 | −0.002 | 0.0012 |
| VASP | r2scan+rvv10 | 600 | O1H2 | 650.000 | 1 | −15.06427 | −0.002 | 0.0012 |
| VASP | r2scan+rvv10 (spin) | 500 | Ga4S6 | 21.961 | 10 | −98.95354 |  | 0.0481 |
| VASP | r2scan+rvv10 | 600 | Ga4S6 | 21.453 | 7 | −98.97485 | 0.099 | 0.0179 |
| VASP | r2scan+rvv10 | 600 | Ga4S6 | 21.453 | 33 | −98.98828 | 0.119 | 0.0240 |
| VASP | r2scan+rvv10 (spin) | 500 | Mg4B4O10 | 9.499 | 16 | −155.10583 |  | 0.1288 |
| VASP | r2scan+rvv10 | 600 | Mg4B4O10 | 9.344 | 13 | −155.14032 | 0.004 | 0.0231 |
| VASP | r2scan+rvv10 | 600 | Mg4B4O10 | 9.344 | 73 | −155.14048 | −0.021 | 0.0232 |
| VASP | r2scan+rvv10 (spin) | 500 | Mg2B8O14 | 7.542 | 12 | −212.39083 |  | 0.0998 |
| VASP | r2scan+rvv10 | 600 | Mg2B8O14 | 7.494 | 8 | −212.39524 | 0.073 | 0.0075 |
| VASP | r2scan+rvv10 | 600 | Mg2B8O14 | 7.494 | 27 | −212.39613 | 0.000 | 0.0075 |
